# Searches of neighbouring compositions: Cs3K4Hg9Au2Cl27

DFT here is VASP in r²SCAN+rVV10. “The potential” is a learned interatomic potential.

KHgCl3, as DFT relaxed it:
Pnma; a 12.723, b 4.187, c 10.234, α 90.0, β 90.0, γ 90.0
K 4c 0.182 0.250 0.491
Hg 4c 0.511 0.750 0.320
Cl 4c 0.946 0.250 0.342
Cl 4c 0.313 0.250 0.764
Cl 4c 0.880 0.750 0.013
K has 8 Cl at 3.13–3.37 Å; Hg has 4 Cl at 2.39–2.79 Å.

The relaxation of KHgCl3 on the coarser k-mesh, printed by the script:
step   energy/eV  volume/Å³  force/(eV/Å)  pressure/GPa  cycles
   1  -324.97363    541.245        0.2519         0.789       9
   2  -324.97061     552.14        0.2462          0.36      14
   3  -325.01439    545.566        0.0288         0.094      15
   4   -325.0153    545.132        0.0078         0.052      15

VASP's OSZICAR for KHgCl3, on the final 6×3×2 k-mesh:
       N       E                     dE             d eps       ncg     rms          rms(c)
DAV:   1    -0.325020946713E+03   -0.32502E+03   -0.40446E+00  5352   0.121E+01    0.288E+00
DAV:   2    -0.325015414429E+03    0.55323E-02   -0.31289E-01  6560   0.358E+00    0.243E+00
DAV:   3    -0.325015372836E+03    0.41593E-04   -0.34768E-02  6592   0.103E+00    0.154E+00
DAV:   4    -0.325016608940E+03   -0.12361E-02   -0.48156E-03  6760   0.296E-01    0.612E-01
DAV:   5    -0.325016850765E+03   -0.24183E-03   -0.21722E-03  5904   0.292E-01    0.248E-01
DAV:   6    -0.325016886517E+03   -0.35752E-04   -0.33336E-04  6832   0.869E-02    0.155E-01
DAV:   7    -0.325016866300E+03    0.20217E-04   -0.12730E-04  5064   0.494E-02    0.119E-01
DAV:   8    -0.325016863409E+03    0.28916E-05   -0.33985E-05  4496   0.432E-02
   1 F= -.32501686E+03 E0= -.32501686E+03  d E =-.736549E-32

CsKHg2Cl6, as DFT relaxed it:
P21/m; a 9.069, b 4.290, c 14.515, α 90.0, β 91.5, γ 90.0
Cs 2e 0.064 0.750 0.823
K 2e 0.556 0.750 0.669
Hg 2e 0.337 0.750 0.054
Hg 2e 0.816 0.750 0.458
Cl 2e 0.033 0.250 0.401
Cl 2e 0.549 0.250 0.102
Cl 2e 0.168 0.250 0.997
Cl 2e 0.654 0.250 0.519
Cl 2e 0.295 0.250 0.697
Cl 2e 0.746 0.250 0.786
Cs has 9 Cl at 3.34–3.65 Å; K has 8 Cl at 3.19–3.49 Å; Hg has 4 or 6 Cl at 2.43–2.95 Å.

The relaxation of CsKHg2Cl6 on the coarser k-mesh, printed by the script:
step   energy/eV  volume/Å³  force/(eV/Å)  pressure/GPa  cycles
   1  -361.58193     561.61        0.2593         0.906       9
   2  -361.57852    572.909        0.2551         0.514      11
   3  -361.63591    565.562          0.05         0.104      15
   4  -361.63922    564.483        0.0174         0.063      12

VASP's OSZICAR for CsKHg2Cl6, on the final 6×3×2 k-mesh:
       N       E                     dE             d eps       ncg     rms          rms(c)
DAV:   1    -0.361631371217E+03   -0.36163E+03   -0.42000E+00  5328   0.115E+01    0.335E+00
DAV:   2    -0.361638675566E+03   -0.73043E-02   -0.28119E-01  6720   0.328E+00    0.262E+00
DAV:   3    -0.361639806990E+03   -0.11314E-02   -0.31143E-02  6720   0.107E+00    0.138E+00
DAV:   4    -0.361640613714E+03   -0.80672E-03   -0.38764E-03  6976   0.396E-01    0.615E-01
DAV:   5    -0.361640640873E+03   -0.27159E-04   -0.12803E-03  6288   0.217E-01    0.130E-01
DAV:   6    -0.361640649801E+03   -0.89275E-05   -0.42511E-04  6408   0.120E-01    0.790E-02
DAV:   7    -0.361640642432E+03    0.73687E-05   -0.43151E-05  4920   0.309E-02    0.556E-02
DAV:   8    -0.361640636844E+03    0.55880E-05   -0.15287E-05  3832   0.359E-02
   1 F= -.36164064E+03 E0= -.36164064E+03  d E =-.254339E-66

KHg2Cl5, as DFT relaxed it:
P-1; a 6.978, b 8.001, c 8.678, α 89.8, β 72.1, γ 79.8
K 2i 0.916 0.096 0.774
Hg 2i 0.291 0.399 0.427
Hg 2i 0.288 0.405 0.929
Cl 2i 0.253 0.114 0.443
Cl 2i 0.633 0.324 0.590
Cl 2i 0.995 0.491 0.755
Cl 2i 0.268 0.115 0.927
Cl 2i 0.629 0.319 0.096
K has 7 Cl at 3.12–3.30 Å; Hg has 2 Cl at 2.34–2.38 Å.

The relaxation of KHg2Cl5 on the coarser k-mesh, printed by the script:
step   energy/eV  volume/Å³  force/(eV/Å)  pressure/GPa  cycles
   1  -287.71247    452.194        0.2601         0.789      10
   2  -287.70699    461.287        0.2521         0.453      11
   3  -287.74482    453.143        0.0398         0.143      13
   4  -287.74565    453.059        0.0149          0.06      14

VASP's OSZICAR for KHg2Cl5, on the final 4×3×3 k-mesh:
       N       E                     dE             d eps       ncg     rms          rms(c)
DAV:   1    -0.287765152842E+03   -0.28777E+03   -0.36325E+00  5336   0.128E+01    0.306E+00
DAV:   2    -0.287752313799E+03    0.12839E-01   -0.22580E-01  6840   0.396E+00    0.222E+00
DAV:   3    -0.287755755543E+03   -0.34417E-02   -0.48998E-02  6376   0.154E+00    0.862E-01
DAV:   4    -0.287755479900E+03    0.27564E-03   -0.74861E-03  6640   0.866E-01    0.583E-01
DAV:   5    -0.287755802711E+03   -0.32281E-03   -0.17448E-03  5624   0.171E-01    0.163E-01
DAV:   6    -0.287755707443E+03    0.95268E-04   -0.28921E-04  5760   0.194E-01    0.739E-02
DAV:   7    -0.287755720840E+03   -0.13397E-04   -0.18649E-04  5848   0.626E-02    0.615E-02
DAV:   8    -0.287755714018E+03    0.68223E-05   -0.28204E-05  4840   0.469E-02    0.214E-02
DAV:   9    -0.287755715430E+03   -0.14125E-05   -0.75173E-06  3064   0.156E-02
   1 F= -.28775572E+03 E0= -.28775572E+03  d E =-.273737E-50

CsKHg4Cl10, as DFT relaxed it:
C2/m; a 26.481, b 8.902, c 8.071, α 90.0, β 103.9, γ 90.0
Cs 4g 0.000 0.238 0.000
K 4i 0.781 0.000 0.109
Hg 8j 0.821 0.744 0.619
Hg 4i 0.925 0.000 0.433
Hg 4i 0.573 0.000 0.566
Cl 8j 0.811 0.730 0.899
Cl 4i 0.909 0.000 0.712
Cl 4i 0.755 0.000 0.495
Cl 8j 0.842 0.737 0.351
Cl 4i 0.912 0.000 0.134
Cl 4i 0.573 0.000 0.855
Cl 4h 0.000 0.234 0.500
Cl 4i 0.584 0.000 0.285
Cs has 10 Cl at 3.41–4.04 Å; K has 8 Cl at 3.16–3.44 Å; Hg has 2 Cl at 2.33–2.39 Å.

The relaxation of CsKHg4Cl10 on the coarser k-mesh, printed by the script:
step   energy/eV  volume/Å³  force/(eV/Å)  pressure/GPa  cycles
   1  -612.16897    917.488        0.2538         0.818       9
   2  -612.16164    935.946        0.2483         0.465      11
   3  -612.23559    922.716        0.0383         0.122      14
   4  -612.23778    923.373         0.014         0.055      14

VASP's OSZICAR for CsKHg4Cl10, on the final 3×3×2 k-mesh:
       N       E                     dE             d eps       ncg     rms          rms(c)
DAV:   1    -0.612248236055E+03   -0.61225E+03   -0.64230E+00  5376   0.118E+01    0.435E+00
DAV:   2    -0.612262372094E+03   -0.14136E-01   -0.44598E-01  6840   0.336E+00    0.319E+00
DAV:   3    -0.612266228706E+03   -0.38566E-02   -0.48493E-02  7000   0.102E+00    0.152E+00
DAV:   4    -0.612267490265E+03   -0.12616E-02   -0.66703E-03  7064   0.476E-01    0.687E-01
DAV:   5    -0.612267672026E+03   -0.18176E-03   -0.15206E-03  6280   0.169E-01    0.149E-01
DAV:   6    -0.612267632903E+03    0.39123E-04   -0.47513E-04  7160   0.136E-01    0.911E-02
DAV:   7    -0.612267630048E+03    0.28550E-05   -0.60793E-05  4488   0.296E-02
   1 F= -.61226763E+03 E0= -.61226763E+03  d E =-.551943E-35

K2HgCl4, as DFT relaxed it:
Pbam; a 7.696, b 11.732, c 4.374, α 90.0, β 90.0, γ 90.0
K 4g 0.908 0.320 0.000
Hg 2b 0.500 0.500 0.500
Cl 4g 0.271 0.441 0.000
Cl 4h 0.622 0.306 0.500
K has 7 Cl at 3.11–3.24 Å; Hg has 6 Cl at 2.46–2.89 Å.

The relaxation of K2HgCl4 on the coarser k-mesh, printed by the script:
step   energy/eV  volume/Å³  force/(eV/Å)  pressure/GPa  cycles
   1    -199.372    410.486        0.0553        -0.732       8
   2  -199.40351    402.328        0.0533        -0.337      12
   3  -199.41858    393.256        0.0148         0.187      13
   4  -199.41924    394.924        0.0019         0.057      13

VASP's OSZICAR for K2HgCl4, on the final 5×3×2 k-mesh:
       N       E                     dE             d eps       ncg     rms          rms(c)
DAV:   1    -0.199436298149E+03   -0.19944E+03   -0.27255E+00  2512   0.108E+01    0.263E+00
DAV:   2    -0.199421015983E+03    0.15282E-01   -0.26734E-01  3448   0.391E+00    0.193E+00
DAV:   3    -0.199419200069E+03    0.18159E-02   -0.32539E-02  3456   0.991E-01    0.110E+00
DAV:   4    -0.199420503115E+03   -0.13030E-02   -0.98132E-03  3416   0.580E-01    0.186E-01
DAV:   5    -0.199420353120E+03    0.14999E-03   -0.99680E-04  3320   0.215E-01    0.118E-01
DAV:   6    -0.199420333159E+03    0.19961E-04   -0.18780E-04  3464   0.643E-02    0.600E-02
DAV:   7    -0.199420340747E+03   -0.75884E-05   -0.23698E-05  2520   0.280E-02    0.147E-02
DAV:   8    -0.199420340339E+03    0.40802E-06   -0.29884E-06  1832   0.145E-02
   1 F= -.19942034E+03 E0= -.19942034E+03  d E =-.300213E-22

HgCl2, as DFT relaxed it:
Pnma; a 12.673, b 5.870, c 4.304, α 90.0, β 90.0, γ 90.0
Hg 4c 0.375 0.250 0.951
Cl 4c 0.232 0.250 0.620
Cl 4c 0.516 0.250 0.290
Hg has 2 Cl at 2.30 Å.

The relaxation of HgCl2 on the coarser k-mesh, printed by the script:
step   energy/eV  volume/Å³  force/(eV/Å)  pressure/GPa  cycles
   1  -248.61051     523.93        0.1854        -0.602       9
   2  -248.67109    513.508        0.1848        -0.595      14
   3  -248.78042    496.146        0.1823        -0.597      11
   4    -248.891    479.257         0.175        -0.551      11
   5  -249.00294    462.828        0.1713        -0.478      11
   6   -249.1154    446.892        0.1734        -0.365      11
   7  -249.22831    431.402        0.2133        -0.214      11
   8  -249.34207    416.347        0.2612        -0.029      11
   9  -249.46848    400.659        0.3225         0.261      14
  10  -249.67103    381.141         0.439         0.713      15
  11  -249.84442    366.883        0.5234         1.083      15
  12  -250.01306    353.835        0.5776         1.417      15
  13  -250.17577    341.403        0.5862         1.692      14
  14  -250.32076    329.547        0.5367          1.89      15
  15  -250.43229    318.598        0.4506         1.965      15
  16  -250.48612    315.527        0.1875         1.018      15
  17  -250.50537    316.126        0.2913          0.99      12
  18  -250.51887     321.28        0.1681         0.429      11
  19  -250.53194    318.311         0.107         0.458      15
  20  -250.55652     314.45        0.0377         0.233      13
  21  -250.57172    312.867        0.0888         0.166      13
  22  -250.58998    313.018        0.1326        -0.005      13
  23  -250.60917    315.097        0.1529        -0.178      15
  24  -250.62116    319.403        0.1169        -0.306      14
  25  -250.62403     320.33        0.0662        -0.206      11
  26  -250.62497    319.753        0.0384        -0.058      12
  27   -250.6257    319.875        0.0374         0.681      11
  28  -250.59278    324.527        0.1184        -0.042      11
  29  -250.62688    322.129        0.0733        -0.177      14
  30  -250.62879    321.971        0.0383        -0.128      12
  31  -250.62976     322.03        0.0165        -0.144      12
  32  -250.63012     322.19        0.0187        -0.161      12
  33  -250.63038    322.565        0.0235        -0.194      12
  34   -250.6305    322.729        0.0198        -0.202      19
  35   -250.6242    325.109        0.0177        -0.305      12
  36  -250.63066     323.01        0.0133        -0.239      12
  37  -250.63072     322.99        0.0175        -0.202      13
  38  -250.63091    322.913        0.0143        -0.196      19
  39  -250.63161    322.663        0.0231         -0.11      12
  40  -250.63253    322.036        0.0249        -0.083      12
  41  -250.63461    320.164        0.0098        -0.032      13

VASP's OSZICAR for HgCl2, on the final 6×4×2 k-mesh:
       N       E                     dE             d eps       ncg     rms          rms(c)
DAV:   1    -0.250666117279E+03   -0.25067E+03   -0.29053E+00  5422   0.133E+01    0.314E+00
DAV:   2    -0.250641908858E+03    0.24208E-01   -0.16451E-01  6168   0.411E+00    0.191E+00
DAV:   3    -0.250645692964E+03   -0.37841E-02   -0.40245E-02  6042   0.140E+00    0.763E-01
DAV:   4    -0.250645047246E+03    0.64572E-03   -0.52356E-03  6064   0.777E-01    0.466E-01
DAV:   5    -0.250645242134E+03   -0.19489E-03   -0.12544E-03  4704   0.154E-01    0.172E-01
DAV:   6    -0.250645198060E+03    0.44075E-04   -0.13410E-04  6112   0.135E-01    0.780E-02
DAV:   7    -0.250645196907E+03    0.11526E-05   -0.34505E-05  4916   0.294E-02
   1 F= -.25064520E+03 E0= -.25064520E+03  d E =-.123545E-12

CsHg5Cl11, as DFT relaxed it:
C2/m; a 11.667, b 14.023, c 6.621, α 90.0, β 119.3, γ 90.0
Cs 2a 0.000 0.000 0.000
Hg 8j 0.814 0.170 0.314
Hg 2b 0.500 0.000 0.000
Cl 8j 0.296 0.876 0.073
Cl 8j 0.577 0.276 0.302
Cl 2c 0.000 0.000 0.500
Cl 4i 0.350 0.000 0.607
Cs has 10 Cl at 3.31–3.68 Å; Hg has 2 Cl at 2.32–2.34 Å.

The relaxation of CsHg5Cl11 on the coarser k-mesh, printed by the script:
step   energy/eV  volume/Å³  force/(eV/Å)  pressure/GPa  cycles
   1   -350.2536    508.112        0.0267        -0.804       9
   2  -350.30164    498.015        0.0269        -0.596      14
   3  -350.35655    479.498        0.0213        -0.127      12
   4  -350.36242    470.452        0.0197         0.154      11
   5  -350.36303     472.34        0.0167         0.092      15

VASP's OSZICAR for CsHg5Cl11, on the final 4×3×3 k-mesh:
       N       E                     dE             d eps       ncg     rms          rms(c)
DAV:   1    -0.350377241822E+03   -0.35038E+03   -0.38131E+00  4160   0.126E+01    0.360E+00
DAV:   2    -0.350361797383E+03    0.15444E-01   -0.20543E-01  5040   0.360E+00    0.233E+00
DAV:   3    -0.350364546947E+03   -0.27496E-02   -0.44054E-02  4620   0.132E+00    0.719E-01
DAV:   4    -0.350364335805E+03    0.21114E-03   -0.61899E-03  4808   0.741E-01    0.432E-01
DAV:   5    -0.350364483471E+03   -0.14767E-03   -0.12057E-03  4348   0.132E-01    0.120E-01
DAV:   6    -0.350364434302E+03    0.49169E-04   -0.24243E-04  4832   0.163E-01    0.475E-02
DAV:   7    -0.350364441935E+03   -0.76329E-05   -0.50431E-05  4044   0.288E-02    0.346E-02
DAV:   8    -0.350364445543E+03   -0.36081E-05   -0.26452E-06  2128   0.129E-02
   1 F= -.35036445E+03 E0= -.35036445E+03  d E =-.185705-107

The lowest states of the two searches for CsAuCl2, in the potential:
group   atoms  Å³/atom  meV/atom
C2/c        8    31.85       0.0
C2/c        8    31.85       0.0
C2221      16    32.36       0.1
P-1        16    32.33       1.0
P-1        16    32.33       1.0
I4/mcm      8    32.44       1.7
I4/mcm      8    32.45       1.7
P4/mbm      8    32.60       2.8
P4/mbm      8    32.60       2.8
C2/c       16    31.75       3.9
C2/c       16    31.75       3.9
Pnma       16    32.55      13.6

The lowest of them:
C2/c; a 7.808, b 11.515, c 5.997, α 90.0, β 109.1, γ 90.0
Cs 4e 0.500 0.153 0.750
Au 4a 0.000 0.000 0.500
Cl 8f 0.745 0.112 0.351
Cs has 8 Cl at 3.52–3.55 Å; Au has 2 Cl at 2.29 Å.

The lowest states of the two searches for KAuCl2, in the potential:
group  atoms  Å³/atom  meV/atom
Pa-3      16    28.10       0.0
Pa-3      16    28.09       0.0
Pc        32    29.04       5.6
Pc        32    29.03       5.6
Pbcn      16    29.86       5.7
P2/c      32    29.80       5.8
P21/c     16    27.37       8.1
P21/c     16    27.43       8.1
P-1       16    29.57       8.4
P-1       16    29.57       8.4
P-1       16    29.34       8.4
P21/c     16    29.76       8.4

The lowest of them:
Pa-3; a 7.660, b 7.660, c 7.660, α 90.0, β 90.0, γ 90.0
K 4b 0.000 0.500 0.000
Au 4a 0.500 0.000 0.500
Cl 8c 0.829 0.829 0.829
K has 6 Cl at 3.13 Å; Au has 2 Cl at 2.27 Å.

The lowest states of the two searches for CsHgAuCl4, in the potential:
group  atoms  Å³/atom  meV/atom
Pbcn      28    31.50       0.0
Pca21     28    31.51       0.0
P21/c     28    29.62       0.5
P21/c     28    29.61       0.5
P1        56    29.31       4.6
P-1       28    29.29       4.6
P-1       28    29.25       4.6
C2/c      28    31.52       4.6
P1        28    29.17       4.6
P21/c     28    29.12       4.7
P21/m     14    29.73       5.2
P-1        7    29.19       5.6

The lowest of them:
Pca21; a 16.050, b 7.601, c 7.231, α 90.0, β 90.0, γ 90.0
Cs 4a 0.614 0.750 0.571
Hg 4a 0.196 0.751 0.072
Au 4a 0.063 0.750 0.572
Cl 4a 0.786 0.999 0.394
Cl 4a 0.285 0.500 0.748
Cl 4a 0.438 0.894 0.796
Cl 4a 0.062 0.607 0.847
Cs has 8 Cl at 3.41–3.58 Å; Hg has 2 Cl at 2.32 Å; Au has 2 Cl at 2.27 Å.

The lowest states of the two searches for KHgAuCl4, in the potential:
group   atoms  Å³/atom  meV/atom
Pbcn       28    27.09       0.0
Pbcn       28    27.09       0.0
P1         28    27.35       4.2
P2/c       28    27.00       7.8
P21212     28    27.38       9.2
P1         28    27.52      11.7
P1         28    27.52      11.7
C2/c       14    27.53      12.1
Pbcn       28    27.57      12.1
P31        63    28.13      12.6
P21        14    27.55      12.9
P21        14    27.56      12.9

The lowest of them:
Pbcn; a 7.077, b 14.942, c 7.174, α 90.0, β 90.0, γ 90.0
K 4c 0.500 0.136 0.750
Hg 4c 0.500 0.556 0.250
Au 4c 0.500 0.694 0.750
Cl 8d 0.274 0.963 0.924
Cl 8d 0.339 0.304 0.525
K has 8 Cl at 3.19–3.28 Å; Hg has 2 Cl at 2.32 Å; Au has 2 Cl at 2.27 Å.

The lowest states of the two searches for CsHg2AuCl6, in the potential:
group  atoms  Å³/atom  meV/atom
C2/c      20    29.74       0.0
C2/c      20    29.75       0.0
P1        10    28.44       1.2
P1        10    28.43       1.2
P-1       20    28.98       2.7
C2/c      20    27.96       2.8
P-1       30    27.97       2.9
P-1       30    27.96       3.2
Cc        20    30.47       3.5
P21/m     20    27.95       3.8
C2/m      10    27.94       4.1
P-1       20    28.33       4.3

The lowest of them:
C2/c; a 13.977, b 12.520, c 7.366, α 90.0, β 112.7, γ 90.0
Cs 4e 0.000 0.306 0.750
Hg 8f 0.260 0.569 0.928
Au 4e 0.000 0.774 0.750
Cl 8f 0.123 0.468 0.523
Cl 8f 0.160 0.226 0.234
Cl 8f 0.388 0.572 0.804
Cs has 8 Cl at 3.42–3.55 Å; Hg has 2 Cl at 2.31–2.32 Å; Au has 2 Cl at 2.28 Å.

The lowest states of the two searches for KHg2AuCl6, in the potential:
group  atoms  Å³/atom  meV/atom
C2/c      20    27.18       0.0
C2/c      20    27.17       0.0
P21/c     40    27.06       0.1
P21/c     40    27.05       0.1
P-1       20    28.51       7.6
P1        20    28.49       7.8
P-1       20    28.38       8.5
Pc        40    27.18       8.9
P1        40    26.98       9.0
Pc        20    27.41      10.9
P-1       20    26.81      11.8
P1        20    26.83      11.8

The lowest of them:
C2/c; a 13.810, b 11.860, c 7.184, α 90.0, β 112.5, γ 90.0
K 4e 0.000 0.686 0.750
Hg 8f 0.739 0.427 0.575
Au 4e 0.000 0.223 0.750
Cl 8f 0.121 0.468 0.021
Cl 8f 0.610 0.584 0.204
Cl 8f 0.155 0.776 0.205
K has 8 Cl at 3.20–3.32 Å; Hg has 2 Cl at 2.31–2.33 Å; Au has 2 Cl at 2.28 Å.

The lowest states of the two searches for CsKHg2Cl6, in the potential:
group  atoms  Å³/atom  meV/atom
P21/m     20    28.08       0.0
P21/m     20    28.08       0.0
Pmc21     20    28.19       1.1
Pmc21     20    28.18       1.1
Pmn21     20    28.04       2.1
Pmn21     20    28.04       2.1
Pbam      20    27.66       3.0
Pba2      20    27.66       3.0
Pc        20    27.58       3.8
Cmm2      10    27.56       4.0
P1        20    29.52       4.3
P1        20    29.53       4.3

The lowest of them:
P21/m; a 9.115, b 4.297, c 14.345, α 90.0, β 91.7, γ 90.0
Cs 2e 0.061 0.250 0.823
K 2e 0.550 0.250 0.670
Hg 2e 0.333 0.250 0.051
Hg 2e 0.812 0.250 0.461
Cl 2e 0.035 0.750 0.401
Cl 2e 0.553 0.750 0.101
Cl 2e 0.166 0.750 0.996
Cl 2e 0.653 0.750 0.520
Cl 2e 0.290 0.750 0.695
Cl 2e 0.742 0.750 0.790
Cs has 9 Cl at 3.30–3.65 Å; K has 8 Cl at 3.20–3.44 Å; Hg has 4 Cl at 2.39–2.75 Å.

The lowest states of the two searches for KHg2Cl5, in the potential:
group  atoms  Å³/atom  meV/atom
P-1       16    28.26       0.0
P-1       16    28.27       0.0
P1        32    28.22       0.5
P-1       16    28.19       1.1
P-1       16    28.19       1.1
P1        24    28.10       1.3
P1        24    28.11       1.3
P1        32    28.07       1.7
Cmc21     16    27.87       1.8
Cmc21     16    27.85       1.8
P1        24    28.08       1.9
P1        24    28.07       1.9

The lowest of them:
P-1; a 7.060, b 7.910, c 8.630, α 89.8, β 72.4, γ 80.3
K 2i 0.915 0.099 0.774
Hg 2i 0.289 0.399 0.427
Hg 2i 0.284 0.406 0.930
Cl 2i 0.253 0.114 0.444
Cl 2i 0.635 0.324 0.589
Cl 2i 0.994 0.492 0.756
Cl 2i 0.267 0.115 0.926
Cl 2i 0.628 0.320 0.096
K has 7 Cl at 3.13–3.25 Å; Hg has 2 Cl at 2.31–2.35 Å.

The lowest states of the two searches for CsKHg4Cl10, in the potential:
group  atoms  Å³/atom  meV/atom
C2/m      32    28.67       0.0
P21/m     32    28.71       1.0
Pm        48    28.62       1.1
P1        48    28.70       1.3
C2/m      32    28.69       1.5
P1        48    28.40       1.9
P1        48    28.41       1.9
P-1       32    28.39       2.0
P-1       32    28.84       2.2
P-1       32    28.83       2.3
P1        64    28.51       2.3
P-1       32    28.84       2.3

The lowest of them:
C2/m; a 26.800, b 8.854, c 7.957, α 90.0, β 103.6, γ 90.0
Cs 4g 0.000 0.238 0.000
K 4i 0.781 0.000 0.112
Hg 8j 0.820 0.744 0.620
Hg 4i 0.927 0.000 0.435
Hg 4i 0.573 0.000 0.567
Cl 8j 0.811 0.729 0.900
Cl 4i 0.910 0.000 0.713
Cl 4i 0.756 0.000 0.497
Cl 8j 0.842 0.736 0.353
Cl 4i 0.912 0.000 0.134
Cl 4i 0.573 0.000 0.856
Cl 4h 0.000 0.231 0.500
Cl 4i 0.582 0.000 0.284
Cs has 10 Cl at 3.40–3.98 Å; K has 8 Cl at 3.15–3.48 Å; Hg has 2 or 4 Cl at 2.30–2.80 Å.

The lowest states of the two searches for CsK2Hg4Cl11, in the potential:
group  atoms  Å³/atom  meV/atom
P1        36    27.68       0.0
P1        36    27.68       0.0
Cm        18    27.92       0.9
Cm        18    27.91       0.9
Cm        18    27.82       0.9
Cm        36    27.82       0.9
P1        36    27.58       2.0
P1        36    27.59       2.0
P1        36    28.02       2.1
P1        36    28.01       2.1
Cm        36    27.59       2.1
P1        36    27.58       2.3

The lowest of them:
P1; a 8.571, b 8.966, c 14.971, α 81.8, β 81.8, γ 61.5
Cs 0.264 0.484 0.490
Cs 0.222 0.422 0.782
K 0.741 0.381 0.786
K 0.263 0.639 0.184
K 0.764 0.639 0.184
K 0.755 0.505 0.486
Hg 0.703 0.896 0.889
Hg 0.292 0.127 0.097
Hg 0.745 0.957 0.625
Hg 0.278 0.015 0.359
Hg 0.215 0.895 0.890
Hg 0.793 0.122 0.095
Hg 0.245 0.957 0.625
Hg 0.786 0.016 0.359
Cl 0.825 0.601 0.901
Cl 0.450 0.974 0.764
Cl 0.144 0.422 0.090
Cl 0.568 0.180 0.925
Cl 0.445 0.845 0.055
Cl 0.620 0.254 0.628
Cl 0.548 0.050 0.216
Cl 0.033 0.946 0.492
Cl 0.444 0.719 0.342
Cl 0.867 0.659 0.634
Cl 0.111 0.313 0.355
Cl 0.380 0.601 0.902
Cl 0.975 0.923 0.769
Cl 0.647 0.416 0.100
Cl 0.046 0.180 0.926
Cl 0.943 0.841 0.053
Cl 0.068 0.255 0.628
Cl 0.059 0.034 0.213
Cl 0.508 0.996 0.490
Cl 0.923 0.720 0.342
Cl 0.416 0.658 0.634
Cl 0.656 0.312 0.357
Cs has 10 Cl at 3.35–3.93 Å; K has 7 to 9 Cl at 3.10–3.64 Å; Hg has 2 Cl at 2.32–2.37 Å.

The lowest states of the two searches for KHgCl3, in the potential:
group  atoms  Å³/atom  meV/atom
Pnma      20    27.06       0.0
Pnma      20    27.06       0.0
Pnma      20    26.09       4.0
Pnma      20    26.09       4.0
P21/m     30    27.66       8.4
P21/c     40    27.91       9.5
P21/m     10    28.28       9.7
P21/m     10    28.29       9.7
Pnma      20    27.36      10.0
Pnma      20    27.36      10.0
Pmma      10    26.00      12.0
Pmma      10    26.00      12.0

The lowest of them:
Pnma; a 12.694, b 4.173, c 10.218, α 90.0, β 90.0, γ 90.0
K 4c 0.183 0.250 0.488
Hg 4c 0.508 0.750 0.317
Cl 4c 0.945 0.250 0.342
Cl 4c 0.316 0.250 0.761
Cl 4c 0.880 0.750 0.016
K has 8 Cl at 3.12–3.38 Å; Hg has 4 Cl at 2.36–2.76 Å.

The lowest states of the two searches for CsHg2Cl5, in the potential:
group  atoms  Å³/atom  meV/atom
P21/m     16    28.80       0.0
P21/m     16    28.80       0.0
P21/m     32    28.96       1.3
P21/m     32    28.95       1.5
Pmmn      32    29.19       3.8
P-1       24    29.05       3.9
Cm        24    29.06       3.9
P1        24    29.06       3.9
P-1       16    29.04       4.2
P-1       16    29.05       4.2
P-1       48    28.96      11.5
P2/c      16    30.28      12.0

The lowest of them:
P21/m; a 8.048, b 6.046, c 9.682, α 90.0, β 102.0, γ 90.0
Cs 2e 0.966 0.750 0.777
Hg 2e 0.647 0.250 0.474
Hg 2e 0.463 0.250 0.871
Cl 2e 0.060 0.750 0.438
Cl 2e 0.573 0.250 0.202
Cl 2e 0.813 0.750 0.099
Cl 2e 0.370 0.250 0.532
Cl 2e 0.744 0.250 0.855
Cs has 11 Cl at 3.52–3.84 Å; Hg has 2 or 3 Cl at 2.30–2.57 Å.
